# The study of a defect for S6: PtPb3Cl10

Its self-consistent runs, the preliminary ones and those for corrections included. Energies and band edges depend on the cutoff and k-points, and different programs and functionals share no zero. A gap that is reported also takes in k-points off these meshes
| Program | Functional | Cutoff (eV) | Cell | Å³/atom | k-points | Energy (eV) | Band edges on its mesh (eV) | Pressure (GPa) | Largest force (eV/Å) |
| --- | --- | --- | --- | --- | --- | --- | --- | --- | --- |
| Our DFT code | r2scan+rvv10 | 500 | Pb6Pt2Cl20 | 26.602 | 7 | −118261.75330 | 3.6287 5.6699 | −0.016 | 0.0199 |
| Our DFT code | r2scan+rvv10 | 500 | Pb6Pt2Cl20 | 26.591 | 7 | −118261.75445 | 3.6405 5.6675 | 0.000 | 0.0028 |
| Our DFT code | r2scan+rvv10 | 500 | Pb6Pt2Cl20 | 26.591 | 21 | −118261.75451 | 3.6406 5.6409 | 0.000 | 0.0027 |
| Our DFT code | r2scan (the frozen core as stored) | 500 | Pb6Pt2Cl20 | 26.591 | 7 | −118300.23648 | 3.6470 5.6852 | 0.873 | 0.0209 |
| Our DFT code | r2scan (the frozen core as stored) | 500 | Pb6Pt2Cl20 | 26.591 | 21 | −118300.23654 | 3.6472 5.6583 | 0.873 | 0.0209 |
| Our DFT code | r2scan (the frozen core as stored) | 500 | Pb6Pt2Cl20 | 26.591 | 21 | −118300.23654 | 3.6472 5.6583 |  |  |
| Our DFT code | hse06 (the frozen core as stored) | 500 | Pb6Pt2Cl20 | 26.591 | 4 | −118139.11399 | 3.2161 6.0757 |  |  |
| Our DFT code | r2scan (the frozen core as stored) | 500 | Pb6Pt2Cl20 | 26.591 | 10 | −118300.23652 | 3.6445 5.6659 | 0.873 | 0.0208 |
| VASP | r2scan | 420 | Pb6Pt2Cl20 | 26.591 | 10 | −592.24971 |  | 0.790 | 0.0145 |
| VASP | r2scan+rvv10 | 420 | Pb6Pt2Cl20 | 26.591 | 10 | −585.43194 |  | 0.000 | 0.0183 |
| Our DFT code | r2scan | 500 | Pb6Pt2Cl20 | 26.591 | 7 | −118300.27961 | 3.6507 5.6888 | 0.889 | 0.0190 |
| Our DFT code | r2scan | 500 | Pb6Pt2Cl20 | 26.591 | 21 | −118300.27967 | 3.6509 5.6618 | 0.889 | 0.0190 |
| Our DFT code | r2scan | 500 | Pb6Pt2Cl20 | 26.591 | 7 | −118300.27961 | 3.6507 5.6888 |  |  |
| Our DFT code | r2scan | 500 | Pb6Pt2Cl20 | 26.591 | 13 | −118300.27966 | 3.6507 5.6693 |  |  |
| VASP | r2scan+rvv10 (spin) | 420 | O2 | 764.940 | 1 | −11.34130 |  | −0.025 | 1.5171 |
| VASP | r2scan+rvv10 | 420 | Pb1 | 31.126 | 72 | −55.89972 |  | −0.529 | 0.0000 |
| VASP | r2scan+rvv10 | 420 | Pt1 | 15.293 | 120 | −51.34876 |  | −1.161 | 0.0000 |
| Our DFT code | r2scan+rvv10 (spin) | 500 | Pb4Cl8 | 26.888 | 12 | −56350.18444 | 3.9062 8.2000 | −1.081 | 0.0192 |
| Our DFT code | r2scan+rvv10 | 500 | Pb4Cl8 | 25.785 | 10 | −56350.23553 | 4.4073 8.7751 | −0.033 | 0.0226 |
| Our DFT code | r2scan+rvv10 | 500 | Pb4Cl8 | 25.785 | 10 | −56350.23593 | 4.4103 8.7778 | −0.000 | 0.0015 |
| Our DFT code | r2scan+rvv10 | 500 | Pb4Cl8 | 25.785 | 36 | −56350.23707 | 4.4484 8.7203 | −0.002 | 0.0028 |
| Our DFT code | r2scan+rvv10 (spin) | 500 | Pt2Pb2Cl12 | 25.897 | 12 | −61912.20476 | 3.5001 5.5215 | −0.920 | 0.0955 |
| Our DFT code | r2scan+rvv10 | 500 | Pt2Pb2Cl12 | 24.950 | 8 | −61912.37417 | 3.8049 5.9503 | 0.034 | 0.0113 |
| Our DFT code | r2scan+rvv10 | 500 | Pt2Pb2Cl12 | 24.994 | 7 | −61912.37283 | 3.8595 5.9268 | −0.003 | 0.0034 |
| Our DFT code | r2scan+rvv10 | 500 | Pt2Pb2Cl12 | 24.994 | 33 | −61912.37361 | 3.8477 5.9307 | −0.004 | 0.0030 |
| Our DFT code | r2scan+rvv10 (spin) | 500 | Pt2O4 | 10.740 | 35 | −27334.25932 | 13.4103 14.2045 | −2.583 | 0.1431 |
| Our DFT code | r2scan+rvv10 | 500 | Pt2O4 | 10.609 | 35 | −27334.26963 | 13.6599 14.5635 | 0.183 | 0.0188 |
| Our DFT code | r2scan+rvv10 | 500 | Pt2O4 | 10.609 | 116 | −27334.27012 | 13.6270 14.5436 | 0.186 | 0.0185 |
| Our DFT code | r2scan+rvv10 | 500 | Pt2O4 | 10.609 | 112 | −27334.27013 | 13.6279 14.5636 | 0.186 | 0.0184 |

Its other runs
| Program | Run | Functional | Cutoff or basis | Atoms | k-mesh | Charge | Energy (eV) | Levels round the gap (eV) |
| --- | --- | --- | --- | --- | --- | --- | --- | --- |
| VASP | supercell | pbesol | 300 eV | 56 | one point |  | −206.13701 | 1.082 1.083 2.993 3.060 |
| VASP | supercell | pbesol | 300 eV | 56 | one point | -1 | −206.51491 | 1.104 1.186 2.879 2.938 |
| VASP | supercell | pbesol | 300 eV | 56 | one point | -1 | −206.20290 | 1.899 1.952 2.902 2.945 |
| VASP | supercell | pbesol | 300 eV | 56 | one point | -1 | −206.65358 | 1.365 1.424 2.934 2.992 |
| VASP | supercell | pbesol | 300 eV | 56 | one point | +1 | −209.27957 | 1.009 1.049 1.415 2.888 |
| VASP | supercell | pbesol | 300 eV | 56 | one point | +1 | −209.48094 | 1.049 1.098 1.900 2.917 |
| VASP | supercell | pbesol | 300 eV | 56 | one point | +1 | −208.91989 | 1.017 1.032 2.188 2.958 |
| VASP | supercell | pbesol | 300 eV | 56 | one point | +1 | −209.22282 | 0.976 1.027 2.802 2.952; 0.935 0.969 1.147 1.274 |
| VASP | supercell | pbesol | 300 eV | 56 | one point | +3 | −211.56765 | 0.968 1.029 1.064 1.797 |
| VASP | supercell | pbesol | 300 eV | 56 | one point | +3 | −211.60620 | 0.941 1.022 1.044 1.926 |
| VASP | supercell | pbesol | 300 eV | 56 | one point | +3 | −210.93503 | 0.920 0.963 1.007 2.173 |
| VASP | supercell | pbesol | 300 eV | 56 | one point | -1 | −206.65254 | 1.368 1.429 2.929 2.985 |
| VASP | supercell | pbesol | 300 eV | 56 | one point |  | −208.04575 | 1.066 1.143 2.925 2.965; 0.987 1.219 1.376 2.937 |
| VASP | supercell | pbesol | 300 eV | 56 | one point |  | −208.04246 | 1.095 1.167 2.927 2.975; 0.988 1.221 1.439 2.933 |
| VASP | supercell | pbesol | 300 eV | 56 | one point |  | −208.04188 | 1.092 1.153 2.928 2.967; 0.986 1.234 1.395 2.936 |
| VASP | supercell | pbesol | 300 eV | 56 | one point | +2 | −210.57035 | 1.003 1.023 1.856 2.860; 0.976 1.043 1.080 1.874 |
| VASP | supercell | pbesol | 300 eV | 56 | one point | +2 | −210.56383 | 1.008 1.027 1.827 2.853; 0.984 1.046 1.079 1.849 |
| VASP | supercell | pbesol | 300 eV | 56 | one point | +2 | −210.57343 | 1.008 1.028 1.861 2.870; 0.979 1.047 1.086 1.879 |
| VASP | supercell | r2scan+rvv10 | 420 eV | 56 | one point |  | −1170.79806 | 1.343 1.361 3.452 3.510 |
| VASP | supercell | r2scan+rvv10 | 420 eV | 56 | one point | -1 | −1167.30479 | 1.659 1.729 3.393 3.440 |
| VASP | supercell | r2scan+rvv10 | 420 eV | 56 | one point | +1 | −1170.80800 | 1.303 1.353 2.419 3.380 |
| VASP | supercell | r2scan+rvv10 | 420 eV | 56 | one point | +3 | −1173.42066 | 1.232 1.303 1.347 2.309 |
| VASP | supercell | r2scan+rvv10 | 420 eV | 56 | one point |  | −1169.13561 | 1.261 1.338 3.369 3.423; 1.239 1.419 1.933 3.390 |
| VASP | supercell | r2scan+rvv10 | 420 eV | 56 | one point | +2 | −1172.17554 | 1.254 1.282 2.427 3.342; 1.245 1.322 1.378 2.443 |
| VASP | supercell distorted for a carrier | pbesol | 300 eV | 56 | one point | -1 | −206.14723 | 2.082 2.373 2.803 2.887 |
| VASP | supercell distorted for a carrier | pbesol | 300 eV | 56 | one point | -1 | −206.13167 | 2.098 2.389 2.815 2.893 |
| VASP | supercell distorted for a carrier | pbesol | 300 eV | 56 | one point | -1 | −206.15580 | 2.077 2.362 2.812 2.889 |
| VASP | supercell distorted for a carrier | pbesol | 300 eV | 56 | one point | -1 | −206.11645 | 2.123 2.403 2.798 2.889 |
| VASP | supercell distorted for a carrier | r2scan+rvv10 | 420 eV | 56 | one point | -1 | −1166.73167 | 2.571 2.807 3.244 3.327 |
| VASP | supercell | pbesol | 300 eV | 56 | one point | -1 | −206.65274 | 1.386 1.441 2.933 2.989 |
| VASP | supercell | pbesol | 300 eV | 56 | one point |  | −206.13589 | 1.080 1.083 2.994 3.063 |
